# A comparison of methods: Al3Co2Cu9B2P2Cl36 (part 2 of 2)

The nominal charges in Al3Co2Cu9B2P2Cl36 are Al +3, Co +3, Cu +1, B +3, P +3 and Cl -1.

VASP's OUTCAR for polymorph S2029, relaxed in r2SCAN+D4
  FREE ENERGIE OF THE ION-ELECTRON SYSTEM (eV)
  ---------------------------------------------------
  free  energy   TOTEN  =      -454.03617584 eV
  energy  without entropy=     -454.03617584  energy(sigma->0) =     -454.03617584
  Edisp (eV):   -4.20408
  in kB      -3.00914    -2.88654    -2.93073     0.03536    -0.05176     0.00385
  external pressure =       -2.94 kB  Pullay stress =        0.00 kB
 VOLUME and BASIS-vectors are now :
 -----------------------------------------------------------------------------
  energy-cutoff  :      600.00
  volume of cell :     1387.27
      direct lattice vectors                 reciprocal lattice vectors
     9.705775224  0.022050770 -0.006092133     0.102975267  0.035260466  0.038133126
    -3.389813653  9.906438199 -0.006258714    -0.000214347  0.100886064  0.023671282
    -4.179055325 -3.392877706 14.422467942     0.000043404  0.000058674  0.069362641
  length of vectors
     9.705802185 10.470357853 15.394275043     0.115331441  0.103626123  0.069362679

VASP's OUTCAR for polymorph S2779, relaxed in r2SCAN+D3(BJ)
  FREE ENERGIE OF THE ION-ELECTRON SYSTEM (eV)
  ---------------------------------------------------
  free  energy   TOTEN  =      -455.58272452 eV
  energy  without entropy=     -455.58242297  energy(sigma->0) =     -455.58257374
 Edisp (eV)   -5.20434
  in kB      -3.51446    -3.69739    -3.58196    -0.09579    -0.01178     0.04878
  external pressure =       -3.60 kB  Pullay stress =        0.00 kB
 VOLUME and BASIS-vectors are now :
 -----------------------------------------------------------------------------
  energy-cutoff  :      600.00
  volume of cell :     1307.62
      direct lattice vectors                 reciprocal lattice vectors
     7.040007905  0.012947932 -0.007357203     0.142092863 -0.028322855 -0.004328554
     1.814805219  9.101715708  0.019474433    -0.000207117  0.109920831 -0.004738344
     0.797649025  0.881571556 20.415964211     0.000051403 -0.000115058  0.048984237
  length of vectors
     7.040023656  9.280901146 20.450550287     0.144952758  0.110023106  0.048984399

VASP's OUTCAR for polymorph S2779, relaxed in r2SCAN+D4
  FREE ENERGIE OF THE ION-ELECTRON SYSTEM (eV)
  ---------------------------------------------------
  free  energy   TOTEN  =      -454.84343829 eV
  energy  without entropy=     -454.84302063  energy(sigma->0) =     -454.84322946
  Edisp (eV):   -4.44807
  in kB      -2.85147    -2.93810    -3.03355     0.04482     0.01399    -0.02222
  external pressure =       -2.94 kB  Pullay stress =        0.00 kB
 VOLUME and BASIS-vectors are now :
 -----------------------------------------------------------------------------
  energy-cutoff  :      600.00
  volume of cell :     1312.70
      direct lattice vectors                 reciprocal lattice vectors
     7.055808949  0.000000000  0.000000000     0.141727193 -0.028589161 -0.004161685
     1.834212508  9.092879429  0.000000000     0.000000000  0.109976164 -0.005085328
     0.791652659  0.946102294 20.460569950     0.000000000 -0.000000000  0.048874494
  length of vectors
     7.055808949  9.276033195 20.497725390     0.144641823  0.110093675  0.048874494

VASP's OUTCAR for CoCl2, relaxed in r2SCAN+D3(BJ)
  FREE ENERGIE OF THE ION-ELECTRON SYSTEM (eV)
  ---------------------------------------------------
  free  energy   TOTEN  =       -29.86196593 eV
  energy  without entropy=      -29.86196593  energy(sigma->0) =      -29.86196593
 Edisp (eV)   -0.33510
  in kB      -8.84644    -8.84644    -8.70473     0.00000     0.00000     0.00000
  external pressure =       -8.80 kB  Pullay stress =        0.00 kB
 VOLUME and BASIS-vectors are now :
 -----------------------------------------------------------------------------
  energy-cutoff  :      600.00
  volume of cell :       61.63
      direct lattice vectors                 reciprocal lattice vectors
     3.531531310 -0.000000000  0.000000000     0.283163283  0.163484398 -0.000000000
    -1.765765655  3.058395829  0.000000000     0.000000000  0.326968795 -0.000000000
     0.000000000  0.000000000  5.705600570    -0.000000000 -0.000000000  0.175266387
  length of vectors
     3.531531310  3.531531310  5.705600570     0.326968795  0.326968795  0.175266387

VASP's OUTCAR for CoCl2, relaxed in r2SCAN+D4
  FREE ENERGIE OF THE ION-ELECTRON SYSTEM (eV)
  ---------------------------------------------------
  free  energy   TOTEN  =       -29.79965951 eV
  energy  without entropy=      -29.79965951  energy(sigma->0) =      -29.79965951
  Edisp (eV):   -0.26988
  in kB      -8.60801    -8.60801    -8.61264    -0.00000     0.00000     0.00000
  external pressure =       -8.61 kB  Pullay stress =        0.00 kB
 VOLUME and BASIS-vectors are now :
 -----------------------------------------------------------------------------
  energy-cutoff  :      600.00
  volume of cell :       62.21
      direct lattice vectors                 reciprocal lattice vectors
     3.536538433 -0.000000000  0.000000000     0.282762373  0.163252932 -0.000000000
    -1.768269216  3.062732124  0.000000000     0.000000000  0.326505865 -0.000000000
     0.000000000  0.000000000  5.743758874    -0.000000000 -0.000000000  0.174102016
  length of vectors
     3.536538433  3.536538433  5.743758874     0.326505865  0.326505865  0.174102016

VASP's OUTCAR for BCl3, relaxed in r2SCAN+D3(BJ)
  FREE ENERGIE OF THE ION-ELECTRON SYSTEM (eV)
  ---------------------------------------------------
  free  energy   TOTEN  =       -60.37983866 eV
  energy  without entropy=      -60.37983866  energy(sigma->0) =      -60.37983866
 Edisp (eV)   -0.54853
  in kB      -0.10565    -0.10565    -0.19895    -0.00000     0.00000    -0.00000
  external pressure =       -0.14 kB  Pullay stress =        0.00 kB
 VOLUME and BASIS-vectors are now :
 -----------------------------------------------------------------------------
  energy-cutoff  :      600.00
  volume of cell :      204.17
      direct lattice vectors                 reciprocal lattice vectors
     6.048696016 -0.000000000  0.000000000     0.165324889  0.095450369 -0.000000000
    -3.024348008  5.238324410  0.000000000     0.000000000  0.190900739 -0.000000000
     0.000000000  0.000000000  6.443742289    -0.000000000 -0.000000000  0.155189322
  length of vectors
     6.048696016  6.048696016  6.443742289     0.190900739  0.190900739  0.155189322

VASP's OUTCAR for BCl3, relaxed in r2SCAN+D4
  FREE ENERGIE OF THE ION-ELECTRON SYSTEM (eV)
  ---------------------------------------------------
  free  energy   TOTEN  =       -60.33408126 eV
  energy  without entropy=      -60.33408126  energy(sigma->0) =      -60.33408126
  Edisp (eV):   -0.49845
  in kB       0.00849     0.00849    -0.11946    -0.00000     0.00000     0.00000
  external pressure =       -0.03 kB  Pullay stress =        0.00 kB
 VOLUME and BASIS-vectors are now :
 -----------------------------------------------------------------------------
  energy-cutoff  :      600.00
  volume of cell :      205.79
      direct lattice vectors                 reciprocal lattice vectors
     6.062481754 -0.000000000  0.000000000     0.164948950  0.095233321 -0.000000000
    -3.031240877  5.250263209  0.000000000     0.000000000  0.190466641 -0.000000000
     0.000000000  0.000000000  6.465387223    -0.000000000 -0.000000000  0.154669777
  length of vectors
     6.062481754  6.062481754  6.465387223     0.190466641  0.190466641  0.154669777

VASP's OUTCAR for AlCuCl4 (P-42c), relaxed in r2SCAN+D3(BJ)
  FREE ENERGIE OF THE ION-ELECTRON SYSTEM (eV)
  ---------------------------------------------------
  free  energy   TOTEN  =      -101.44570888 eV
  energy  without entropy=     -101.44570888  energy(sigma->0) =     -101.44570888
 Edisp (eV)   -1.21546
  in kB      -1.72991    -1.72991    -1.71428     0.00000     0.00000     0.00000
  external pressure =       -1.72 kB  Pullay stress =        0.00 kB
 VOLUME and BASIS-vectors are now :
 -----------------------------------------------------------------------------
  energy-cutoff  :      600.00
  volume of cell :      282.01
      direct lattice vectors                 reciprocal lattice vectors
     5.300499926  0.000000000  0.000000000     0.188661450  0.000000000  0.000000000
     0.000000000  5.300499926  0.000000000     0.000000000  0.188661450  0.000000000
     0.000000000  0.000000000 10.037624669     0.000000000  0.000000000  0.099625164
  length of vectors
     5.300499926  5.300499926 10.037624669     0.188661450  0.188661450  0.099625164

VASP's OUTCAR for AlCuCl4 (P-42c), relaxed in r2SCAN+D4
  FREE ENERGIE OF THE ION-ELECTRON SYSTEM (eV)
  ---------------------------------------------------
  free  energy   TOTEN  =      -101.26434336 eV
  energy  without entropy=     -101.26434336  energy(sigma->0) =     -101.26434336
  Edisp (eV):   -1.02545
  in kB      -1.46582    -1.46582    -1.45845     0.00000     0.00000     0.00000
  external pressure =       -1.46 kB  Pullay stress =        0.00 kB
 VOLUME and BASIS-vectors are now :
 -----------------------------------------------------------------------------
  energy-cutoff  :      600.00
  volume of cell :      284.18
      direct lattice vectors                 reciprocal lattice vectors
     5.321496525  0.000000000  0.000000000     0.187917063  0.000000000  0.000000000
     0.000000000  5.321496525  0.000000000     0.000000000  0.187917063  0.000000000
     0.000000000  0.000000000 10.035158481     0.000000000  0.000000000  0.099649647
  length of vectors
     5.321496525  5.321496525 10.035158481     0.187917063  0.187917063  0.099649647

VASP's OUTCAR for AlPCl8, relaxed in r2SCAN+D3(BJ)
  FREE ENERGIE OF THE ION-ELECTRON SYSTEM (eV)
  ---------------------------------------------------
  free  energy   TOTEN  =      -308.60031756 eV
  energy  without entropy=     -308.60031756  energy(sigma->0) =     -308.60031756
 Edisp (eV)   -3.25129
  in kB      -0.23650    -0.34214    -0.28222     0.00000     0.00000     0.00000
  external pressure =       -0.29 kB  Pullay stress =        0.00 kB
 VOLUME and BASIS-vectors are now :
 -----------------------------------------------------------------------------
  energy-cutoff  :      600.00
  volume of cell :     1122.53
      direct lattice vectors                 reciprocal lattice vectors
    -6.038629836  0.000000000  0.000000000    -0.165600480  0.000000000  0.000000000
     0.000000000  0.000000000-13.618818615     0.000000000  0.000000000 -0.073427808
     0.000000000-13.649591051  0.000000000     0.000000000 -0.073262268  0.000000000
  length of vectors
     6.038629836 13.618818615 13.649591051     0.165600480  0.073427808  0.073262268

VASP's OUTCAR for AlPCl8, relaxed in r2SCAN+D4
  FREE ENERGIE OF THE ION-ELECTRON SYSTEM (eV)
  ---------------------------------------------------
  free  energy   TOTEN  =      -308.22535016 eV
  energy  without entropy=     -308.22535016  energy(sigma->0) =     -308.22535016
  Edisp (eV):   -2.84968
  in kB      -0.22066    -0.31139    -0.27950     0.00000     0.00000     0.00000
  external pressure =       -0.27 kB  Pullay stress =        0.00 kB
 VOLUME and BASIS-vectors are now :
 -----------------------------------------------------------------------------
  energy-cutoff  :      600.00
  volume of cell :     1132.27
      direct lattice vectors                 reciprocal lattice vectors
    -6.055140271  0.000000000  0.000000000    -0.165148940  0.000000000  0.000000000
     0.000000000  0.000000000-13.646161144     0.000000000  0.000000000 -0.073280682
     0.000000000-13.702945365  0.000000000     0.000000000 -0.072977011  0.000000000
  length of vectors
     6.055140271 13.646161144 13.702945365     0.165148940  0.073280682  0.072977011

VASP's OUTCAR for BPCl6, relaxed in r2SCAN+D3(BJ)
  FREE ENERGIE OF THE ION-ELECTRON SYSTEM (eV)
  ---------------------------------------------------
  free  energy   TOTEN  =      -244.08715557 eV
  energy  without entropy=     -244.08715557  energy(sigma->0) =     -244.08715557
 Edisp (eV)   -2.57526
  in kB      -0.26707    -0.28046    -0.32889     0.00000     0.00000     0.00000
  external pressure =       -0.29 kB  Pullay stress =        0.00 kB
 VOLUME and BASIS-vectors are now :
 -----------------------------------------------------------------------------
  energy-cutoff  :      600.00
  volume of cell :      805.29
      direct lattice vectors                 reciprocal lattice vectors
     0.000000000  0.000000000 -6.762458720     0.000000000  0.000000000 -0.147875210
     0.000000000-10.369532062  0.000000000     0.000000000 -0.096436367  0.000000000
   -11.483879042  0.000000000  0.000000000    -0.087078590  0.000000000  0.000000000
  length of vectors
     6.762458720 10.369532062 11.483879042     0.147875210  0.096436367  0.087078590

VASP's OUTCAR for BPCl6, relaxed in r2SCAN+D4
  FREE ENERGIE OF THE ION-ELECTRON SYSTEM (eV)
  ---------------------------------------------------
  free  energy   TOTEN  =      -243.83614116 eV
  energy  without entropy=     -243.83614116  energy(sigma->0) =     -243.83614116
  Edisp (eV):   -2.30251
  in kB      -0.17477    -0.20795    -0.26282     0.00000    -0.00000     0.00000
  external pressure =       -0.22 kB  Pullay stress =        0.00 kB
 VOLUME and BASIS-vectors are now :
 -----------------------------------------------------------------------------
  energy-cutoff  :      600.00
  volume of cell :      812.35
      direct lattice vectors                 reciprocal lattice vectors
     0.000000000  0.000000000 -6.781394528    -0.000000000 -0.000000000 -0.147462295
     0.000000000-10.396538838  0.000000000    -0.000000000 -0.096185857 -0.000000000
   -11.522181154  0.000000000  0.000000000    -0.086789123 -0.000000000 -0.000000000
  length of vectors
     6.781394528 10.396538838 11.522181154     0.147462295  0.096185857  0.086789123

VASP's OUTCAR for CuCl, relaxed in r2SCAN+D3(BJ)
  FREE ENERGIE OF THE ION-ELECTRON SYSTEM (eV)
  ---------------------------------------------------
  free  energy   TOTEN  =       -18.27160073 eV
  energy  without entropy=      -18.27160073  energy(sigma->0) =      -18.27160073
 Edisp (eV)   -0.28136
  in kB      -5.31461    -5.31461    -5.31461    -0.00000     0.00000     0.00000
  external pressure =       -5.31 kB  Pullay stress =        0.00 kB
 VOLUME and BASIS-vectors are now :
 -----------------------------------------------------------------------------
  energy-cutoff  :      600.00
  volume of cell :       37.57
      direct lattice vectors                 reciprocal lattice vectors
    -0.000000000  2.658365950  2.658365950    -0.188085467  0.188085467  0.188085467
     2.658365950 -0.000000000  2.658365950     0.188085467 -0.188085467  0.188085467
     2.658365950  2.658365950 -0.000000000     0.188085467  0.188085467 -0.188085467
  length of vectors
     3.759497181  3.759497181  3.759497181     0.325773584  0.325773584  0.325773584

VASP's OUTCAR for CuCl, relaxed in r2SCAN+D4
  FREE ENERGIE OF THE ION-ELECTRON SYSTEM (eV)
  ---------------------------------------------------
  free  energy   TOTEN  =       -18.21783026 eV
  energy  without entropy=      -18.21783026  energy(sigma->0) =      -18.21783026
  Edisp (eV):   -0.22595
  in kB      -6.04715    -6.04715    -6.04715     0.00000     0.00000    -0.00000
  external pressure =       -6.05 kB  Pullay stress =        0.00 kB
 VOLUME and BASIS-vectors are now :
 -----------------------------------------------------------------------------
  energy-cutoff  :      600.00
  volume of cell :       37.83
      direct lattice vectors                 reciprocal lattice vectors
     0.000000000  2.664348225  2.664348225    -0.187663157  0.187663157  0.187663157
     2.664348225 -0.000000000  2.664348225     0.187663157 -0.187663157  0.187663157
     2.664348225  2.664348225 -0.000000000     0.187663157  0.187663157 -0.187663157
  length of vectors
     3.767957394  3.767957394  3.767957394     0.325042123  0.325042123  0.325042123

VASP's OUTCAR for BCl3 gas, relaxed in r2SCAN+D3(BJ)
  FREE ENERGIE OF THE ION-ELECTRON SYSTEM (eV)
  ---------------------------------------------------
  free  energy   TOTEN  =       -29.79559163 eV
  energy  without entropy=      -29.79559163  energy(sigma->0) =      -29.79559163
 Edisp (eV)   -0.03250
  in kB      -0.02186    -0.01974    -0.02090    -0.00013    -0.00072    -0.00058
  external pressure =       -0.02 kB  Pullay stress =        0.00 kB
 VOLUME and BASIS-vectors are now :
 -----------------------------------------------------------------------------
  energy-cutoff  :      600.00
  volume of cell :     2462.29
      direct lattice vectors                 reciprocal lattice vectors
    12.306580000 -0.000000000  0.000000000     0.081257344 -0.000000000 -0.000000000
     0.000000000 13.989560000 -0.000000000     0.000000000  0.071481876 -0.000000000
     0.000000000  0.000000000 14.302060000     0.000000000  0.000000000  0.069919998
  length of vectors
    12.306580000 13.989560000 14.302060000     0.081257344  0.071481876  0.069919998

VASP's OUTCAR for BCl3 gas, relaxed in r2SCAN+D4
  FREE ENERGIE OF THE ION-ELECTRON SYSTEM (eV)
  ---------------------------------------------------
  free  energy   TOTEN  =       -29.79259128 eV
  energy  without entropy=      -29.79259128  energy(sigma->0) =      -29.79259128
  Edisp (eV):   -0.02950
  in kB      -0.02171    -0.01980    -0.02098    -0.00010    -0.00072    -0.00060
  external pressure =       -0.02 kB  Pullay stress =        0.00 kB
 VOLUME and BASIS-vectors are now :
 -----------------------------------------------------------------------------
  energy-cutoff  :      600.00
  volume of cell :     2462.29
      direct lattice vectors                 reciprocal lattice vectors
    12.306580000 -0.000000000  0.000000000     0.081257344 -0.000000000 -0.000000000
     0.000000000 13.989560000 -0.000000000     0.000000000  0.071481876 -0.000000000
     0.000000000  0.000000000 14.302060000     0.000000000  0.000000000  0.069919998
  length of vectors
    12.306580000 13.989560000 14.302060000     0.081257344  0.071481876  0.069919998

VASP's OUTCAR for BCl3 gas, relaxed in r2SCAN+rVV10
  FREE ENERGIE OF THE ION-ELECTRON SYSTEM (eV)
  ---------------------------------------------------
  free  energy   TOTEN  =       -28.7327537576 eV
  energy  without entropy=      -28.7327537576  energy(sigma->0) =      -28.73275376
  in kB       -0.0216262     -0.0181769     -0.0202375      0.0005659     -0.0003249     -0.0005142
  external PRESSURE =      -0.0200135 kB  Pullay stress =       0.0000000 kB
 VOLUME and BASIS-vectors are now :
 -----------------------------------------------------------------------------
  energy-cutoff  :      600.00
  volume of cell :     2462.29
      direct lattice vectors                 reciprocal lattice vectors
    12.306580000  0.000000000 -0.000000000     0.081257344 -0.000000000 -0.000000000
     0.000000000 13.989560000  0.000000000    -0.000000000  0.071481876 -0.000000000
     0.000000000  0.000000000 14.302060000     0.000000000 -0.000000000  0.069919998
  length of vectors
    12.306580000 13.989560000 14.302060000     0.081257344  0.071481876  0.069919998

VASP's OUTCAR for PCl3 gas, relaxed in r2SCAN+D3(BJ)
  FREE ENERGIE OF THE ION-ELECTRON SYSTEM (eV)
  ---------------------------------------------------
  free  energy   TOTEN  =       -30.22073356 eV
  energy  without entropy=      -30.22073356  energy(sigma->0) =      -30.22073356
 Edisp (eV)   -0.04302
  in kB      -0.02128    -0.02054    -0.02247     0.00074    -0.00058    -0.00027
  external pressure =       -0.02 kB  Pullay stress =        0.00 kB
 VOLUME and BASIS-vectors are now :
 -----------------------------------------------------------------------------
  energy-cutoff  :      600.00
  volume of cell :     2566.79
      direct lattice vectors                 reciprocal lattice vectors
    13.184880000  0.000000000  0.000000000     0.075844452 -0.000000000 -0.000000000
     0.000000000 13.913850000  0.000000000     0.000000000  0.071870834 -0.000000000
     0.000000000  0.000000000 13.991570000     0.000000000 -0.000000000  0.071471608
  length of vectors
    13.184880000 13.913850000 13.991570000     0.075844452  0.071870834  0.071471608

VASP's OUTCAR for PCl3 gas, relaxed in r2SCAN+D4
  FREE ENERGIE OF THE ION-ELECTRON SYSTEM (eV)
  ---------------------------------------------------
  free  energy   TOTEN  =       -30.21597526 eV
  energy  without entropy=      -30.21597526  energy(sigma->0) =      -30.21597526
  Edisp (eV):   -0.03826
  in kB      -0.02121    -0.02062    -0.02257     0.00073    -0.00058    -0.00026
  external pressure =       -0.02 kB  Pullay stress =        0.00 kB
 VOLUME and BASIS-vectors are now :
 -----------------------------------------------------------------------------
  energy-cutoff  :      600.00
  volume of cell :     2566.79
      direct lattice vectors                 reciprocal lattice vectors
    13.184880000  0.000000000  0.000000000     0.075844452 -0.000000000 -0.000000000
     0.000000000 13.913850000  0.000000000     0.000000000  0.071870834 -0.000000000
     0.000000000  0.000000000 13.991570000     0.000000000 -0.000000000  0.071471608
  length of vectors
    13.184880000 13.913850000 13.991570000     0.075844452  0.071870834  0.071471608

VASP's OUTCAR for PCl3 gas, relaxed in r2SCAN+rVV10
  FREE ENERGIE OF THE ION-ELECTRON SYSTEM (eV)
  ---------------------------------------------------
  free  energy   TOTEN  =       -29.0200534201 eV
  energy  without entropy=      -29.0200534201  energy(sigma->0) =      -29.02005342
  in kB       -0.0232373     -0.0200134     -0.0218057     -0.0002994     -0.0001238      0.0000311
  external PRESSURE =      -0.0216855 kB  Pullay stress =       0.0000000 kB
 VOLUME and BASIS-vectors are now :
 -----------------------------------------------------------------------------
  energy-cutoff  :      600.00
  volume of cell :     2566.79
      direct lattice vectors                 reciprocal lattice vectors
    13.184880000  0.000000000  0.000000000     0.075844452 -0.000000000 -0.000000000
     0.000000000 13.913850000  0.000000000     0.000000000  0.071870834 -0.000000000
     0.000000000  0.000000000 13.991570000     0.000000000 -0.000000000  0.071471608
  length of vectors
    13.184880000 13.913850000 13.991570000     0.075844452  0.071870834  0.071471608

VASP's OUTCAR for CuCl2, relaxed in r2SCAN+D3(BJ)
  FREE ENERGIE OF THE ION-ELECTRON SYSTEM (eV)
  ---------------------------------------------------
  free  energy   TOTEN  =       -25.50180749 eV
  energy  without entropy=      -25.50180749  energy(sigma->0) =      -25.50180749
 Edisp (eV)   -0.34395
  in kB      -3.12715    -3.38483    -2.97703     0.00000     0.00000    -0.17394
  external pressure =       -3.16 kB  Pullay stress =        0.00 kB
 VOLUME and BASIS-vectors are now :
 -----------------------------------------------------------------------------
  energy-cutoff  :      600.00
  volume of cell :       63.94
      direct lattice vectors                 reciprocal lattice vectors
    -0.000000000 -3.297928092  0.000000000    -0.148075579 -0.303220680 -0.080042630
    -3.391451849  1.648964046  0.027375357    -0.294739176  0.000000000  0.014840940
    -0.287734682  1.648964046 -5.714373983    -0.001411981 -0.000000000 -0.174926200
  length of vectors
     3.297928092  3.771177201  5.954489373     0.346808276  0.295112581  0.174931898

VASP's OUTCAR for CuCl2, relaxed in r2SCAN+D4
  FREE ENERGIE OF THE ION-ELECTRON SYSTEM (eV)
  ---------------------------------------------------
  free  energy   TOTEN  =       -25.44888859 eV
  energy  without entropy=      -25.44888859  energy(sigma->0) =      -25.44888859
  Edisp (eV):   -0.28707
  in kB      -3.17786    -3.30203    -3.04967    -0.00000    -0.00000    -0.33017
  external pressure =       -3.18 kB  Pullay stress =        0.00 kB
 VOLUME and BASIS-vectors are now :
 -----------------------------------------------------------------------------
  energy-cutoff  :      600.00
  volume of cell :       64.73
      direct lattice vectors                 reciprocal lattice vectors
    -0.000000000 -3.299732866  0.000000000    -0.147337946 -0.303054835 -0.079620308
    -3.409594593  1.649866433  0.029674120    -0.293163298  0.000000000  0.014558318
    -0.285605683  1.649866433 -5.751289576    -0.001512593 -0.000000000 -0.173798934
  length of vectors
     3.299732866  3.787911706  5.990071923     0.346251494  0.293524554  0.173805516

VASP's OUTCAR for CuCl2, relaxed in r2SCAN+rVV10
  FREE ENERGIE OF THE ION-ELECTRON SYSTEM (eV)
  ---------------------------------------------------
  free  energy   TOTEN  =       -24.3864202305 eV
  energy  without entropy=      -24.3864202305  energy(sigma->0) =      -24.38642023
  in kB       -2.1420586     -3.1697306     -3.0420980     -0.0000000     -0.0000000     -0.0098569
  external PRESSURE =      -2.7846291 kB  Pullay stress =       0.0000000 kB
 VOLUME and BASIS-vectors are now :
 -----------------------------------------------------------------------------
  energy-cutoff  :      600.00
  volume of cell :       63.39
      direct lattice vectors                 reciprocal lattice vectors
     0.000000000 -3.300983835 -0.000000000    -0.148232000 -0.302939987 -0.080143980
    -3.356473591  1.650491917 -0.030734771    -0.298064569 -0.000000000  0.014506497
    -0.278559600  1.650491917 -5.723555948     0.001600569  0.000000000 -0.174794457
  length of vectors
     3.300983835  3.740452267  5.963288665     0.346653168  0.298417368  0.174801785

VASP's OUTCAR for AlCuCl4 (Pna2_1), relaxed in r2SCAN+D3(BJ)
  FREE ENERGIE OF THE ION-ELECTRON SYSTEM (eV)
  ---------------------------------------------------
  free  energy   TOTEN  =      -202.83148846 eV
  energy  without entropy=     -202.83148846  energy(sigma->0) =     -202.83148846
 Edisp (eV)   -2.41823
  in kB      -1.70201    -2.10217    -1.62069     0.00000     0.00000     0.00000
  external pressure =       -1.81 kB  Pullay stress =        0.00 kB
 VOLUME and BASIS-vectors are now :
 -----------------------------------------------------------------------------
  energy-cutoff  :      600.00
  volume of cell :      567.19
      direct lattice vectors                 reciprocal lattice vectors
     0.000000000  0.000000000 -6.042367666     0.000000000  0.000000000 -0.165498039
     0.000000000 -7.449091603  0.000000000     0.000000000 -0.134244557  0.000000000
   -12.601343370  0.000000000  0.000000000    -0.079356619  0.000000000  0.000000000
  length of vectors
     6.042367666  7.449091603 12.601343370     0.165498039  0.134244557  0.079356619

VASP's OUTCAR for AlCuCl4 (Pna2_1), relaxed in r2SCAN+D4
  FREE ENERGIE OF THE ION-ELECTRON SYSTEM (eV)
  ---------------------------------------------------
  free  energy   TOTEN  =      -202.47092470 eV
  energy  without entropy=     -202.47092470  energy(sigma->0) =     -202.47092470
  Edisp (eV):   -2.03671
  in kB      -1.64704    -2.01255    -1.57542     0.00000     0.00000     0.00000
  external pressure =       -1.75 kB  Pullay stress =        0.00 kB
 VOLUME and BASIS-vectors are now :
 -----------------------------------------------------------------------------
  energy-cutoff  :      600.00
  volume of cell :      572.88
      direct lattice vectors                 reciprocal lattice vectors
     0.000000000  0.000000000 -6.057843393     0.000000000  0.000000000 -0.165075248
     0.000000000 -7.487285180  0.000000000     0.000000000 -0.133559758  0.000000000
   -12.630506637  0.000000000  0.000000000    -0.079173388  0.000000000  0.000000000
  length of vectors
     6.057843393  7.487285180 12.630506637     0.165075248  0.133559758  0.079173388

VASP's OUTCAR for AlCuCl4 (Pna2_1), relaxed in r2SCAN+rVV10
  FREE ENERGIE OF THE ION-ELECTRON SYSTEM (eV)
  ---------------------------------------------------
  free  energy   TOTEN  =      -194.9868709061 eV
  energy  without entropy=     -194.9868709061  energy(sigma->0) =     -194.98687091
  in kB       -1.4345479     -1.8660360     -1.0900730      0.0000000      0.0000000      0.0000000
  external PRESSURE =      -1.4635523 kB  Pullay stress =       0.0000000 kB
 VOLUME and BASIS-vectors are now :
 -----------------------------------------------------------------------------
  energy-cutoff  :      600.00
  volume of cell :      563.17
      direct lattice vectors                 reciprocal lattice vectors
     0.000000000  0.000000000 -6.029585198     0.000000000  0.000000000 -0.165848888
     0.000000000 -7.430788718  0.000000000     0.000000000 -0.134575216  0.000000000
   -12.569392846  0.000000000  0.000000000    -0.079558338  0.000000000  0.000000000
  length of vectors
     6.029585198  7.430788718 12.569392846     0.165848888  0.134575216  0.079558338

VASP's OUTCAR for Al2Cl6 gas, relaxed in r2SCAN+D3(BJ)
  FREE ENERGIE OF THE ION-ELECTRON SYSTEM (eV)
  ---------------------------------------------------
  free  energy   TOTEN  =       -63.39053330 eV
  energy  without entropy=      -63.39053330  energy(sigma->0) =      -63.39053330
 Edisp (eV)   -0.14117
  in kB      -0.00781    -0.00830    -0.01290     0.00105     0.00207     0.00141
  external pressure =       -0.01 kB  Pullay stress =        0.00 kB
 VOLUME and BASIS-vectors are now :
 -----------------------------------------------------------------------------
  energy-cutoff  :      600.00
  volume of cell :     3959.07
      direct lattice vectors                 reciprocal lattice vectors
    14.631540000 -0.000000000  0.000000000     0.068345506 -0.000000000 -0.000000000
     0.000000000 16.386650000  0.000000000     0.000000000  0.061025286 -0.000000000
     0.000000000  0.000000000 16.512510000    -0.000000000 -0.000000000  0.060560145
  length of vectors
    14.631540000 16.386650000 16.512510000     0.068345506  0.061025286  0.060560145

VASP's OUTCAR for Al2Cl6 gas, relaxed in r2SCAN+D4
  FREE ENERGIE OF THE ION-ELECTRON SYSTEM (eV)
  ---------------------------------------------------
  free  energy   TOTEN  =       -63.37167716 eV
  energy  without entropy=      -63.37167716  energy(sigma->0) =      -63.37167716
  Edisp (eV):   -0.12230
  in kB      -0.00749    -0.00829    -0.01281     0.00094     0.00217     0.00141
  external pressure =       -0.01 kB  Pullay stress =        0.00 kB
 VOLUME and BASIS-vectors are now :
 -----------------------------------------------------------------------------
  energy-cutoff  :      600.00
  volume of cell :     3959.07
      direct lattice vectors                 reciprocal lattice vectors
    14.631540000 -0.000000000  0.000000000     0.068345506 -0.000000000 -0.000000000
     0.000000000 16.386650000  0.000000000     0.000000000  0.061025286 -0.000000000
     0.000000000  0.000000000 16.512510000    -0.000000000 -0.000000000  0.060560145
  length of vectors
    14.631540000 16.386650000 16.512510000     0.068345506  0.061025286  0.060560145

VASP's OUTCAR for Al2Cl6 gas, relaxed in r2SCAN+rVV10
  FREE ENERGIE OF THE ION-ELECTRON SYSTEM (eV)
  ---------------------------------------------------
  free  energy   TOTEN  =       -61.0981434574 eV
  energy  without entropy=      -61.0981434574  energy(sigma->0) =      -61.09814346
  in kB       -0.0144992     -0.0107810     -0.0155893      0.0030253      0.0002761      0.0002266
  external PRESSURE =      -0.0136232 kB  Pullay stress =       0.0000000 kB
 VOLUME and BASIS-vectors are now :
 -----------------------------------------------------------------------------
  energy-cutoff  :      600.00
  volume of cell :     3959.07
      direct lattice vectors                 reciprocal lattice vectors
    14.631540000  0.000000000  0.000000000     0.068345506 -0.000000000 -0.000000000
     0.000000000 16.386650000  0.000000000     0.000000000  0.061025286 -0.000000000
     0.000000000  0.000000000 16.512510000     0.000000000 -0.000000000  0.060560145
  length of vectors
    14.631540000 16.386650000 16.512510000     0.068345506  0.061025286  0.060560145

VASP's OUTCAR for Cl2 gas, relaxed in r2SCAN+D3(BJ)
  FREE ENERGIE OF THE ION-ELECTRON SYSTEM (eV)
  ---------------------------------------------------
  free  energy   TOTEN  =       -12.08187564 eV
  energy  without entropy=      -12.08187564  energy(sigma->0) =      -12.08187564
 Edisp (eV)   -0.00716
  in kB      -0.02154    -0.02442    -0.03012    -0.00036    -0.00415    -0.00034
  external pressure =       -0.03 kB  Pullay stress =        0.00 kB
 VOLUME and BASIS-vectors are now :
 -----------------------------------------------------------------------------
  energy-cutoff  :      600.00
  volume of cell :     1809.25
      direct lattice vectors                 reciprocal lattice vectors
    11.042040000 -0.000000000  0.000000000     0.090562976 -0.000000000 -0.000000000
     0.000000000 12.307300000 -0.000000000     0.000000000  0.081252590 -0.000000000
     0.000000000  0.000000000 13.313300000     0.000000000  0.000000000  0.075112857
  length of vectors
    11.042040000 12.307300000 13.313300000     0.090562976  0.081252590  0.075112857

VASP's OUTCAR for Cl2 gas, relaxed in r2SCAN+D4
  FREE ENERGIE OF THE ION-ELECTRON SYSTEM (eV)
  ---------------------------------------------------
  free  energy   TOTEN  =       -12.08106553 eV
  energy  without entropy=      -12.08106553  energy(sigma->0) =      -12.08106553
  Edisp (eV):   -0.00635
  in kB      -0.02148    -0.02440    -0.03015    -0.00036    -0.00411    -0.00034
  external pressure =       -0.03 kB  Pullay stress =        0.00 kB
 VOLUME and BASIS-vectors are now :
 -----------------------------------------------------------------------------
  energy-cutoff  :      600.00
  volume of cell :     1809.25
      direct lattice vectors                 reciprocal lattice vectors
    11.042040000  0.000000000  0.000000000     0.090562976 -0.000000000 -0.000000000
     0.000000000 12.307300000  0.000000000     0.000000000  0.081252590 -0.000000000
     0.000000000  0.000000000 13.313300000     0.000000000  0.000000000  0.075112857
  length of vectors
    11.042040000 12.307300000 13.313300000     0.090562976  0.081252590  0.075112857

VASP's OUTCAR for Cl2 gas, relaxed in r2SCAN+rVV10
  FREE ENERGIE OF THE ION-ELECTRON SYSTEM (eV)
  ---------------------------------------------------
  free  energy   TOTEN  =       -11.4482615414 eV
  energy  without entropy=      -11.4482615414  energy(sigma->0) =      -11.44826154
  in kB       -0.0217731     -0.0274527     -0.0383409     -0.0004803     -0.0088236     -0.0005438
  external PRESSURE =      -0.0291889 kB  Pullay stress =       0.0000000 kB
 VOLUME and BASIS-vectors are now :
 -----------------------------------------------------------------------------
  energy-cutoff  :      600.00
  volume of cell :     1809.25
      direct lattice vectors                 reciprocal lattice vectors
    11.042040000  0.000000000  0.000000000     0.090562976 -0.000000000 -0.000000000
     0.000000000 12.307300000 -0.000000000     0.000000000  0.081252590  0.000000000
     0.000000000 -0.000000000 13.313300000     0.000000000  0.000000000  0.075112857
  length of vectors
    11.042040000 12.307300000 13.313300000     0.090562976  0.081252590  0.075112857

VASP's OUTCAR for AlCl3 gas, relaxed in r2SCAN+D3(BJ)
  FREE ENERGIE OF THE ION-ELECTRON SYSTEM (eV)
  ---------------------------------------------------
  free  energy   TOTEN  =       -30.98605230 eV
  energy  without entropy=      -30.98605230  energy(sigma->0) =      -30.98605230
 Edisp (eV)   -0.03590
  in kB      -0.00630    -0.00540    -0.00761    -0.00024    -0.00013    -0.00030
  external pressure =       -0.01 kB  Pullay stress =        0.00 kB
 VOLUME and BASIS-vectors are now :
 -----------------------------------------------------------------------------
  energy-cutoff  :      600.00
  volume of cell :     2776.86
      direct lattice vectors                 reciprocal lattice vectors
    13.853440000  0.000000000 -0.000000000     0.072184237 -0.000000000 -0.000000000
     0.000000000 13.979480000 -0.000000000    -0.000000000  0.071533419 -0.000000000
     0.000000000  0.000000000 14.338530000     0.000000000  0.000000000  0.069742156
  length of vectors
    13.853440000 13.979480000 14.338530000     0.072184237  0.071533419  0.069742156

VASP's OUTCAR for AlCl3 gas, relaxed in r2SCAN+D4
  FREE ENERGIE OF THE ION-ELECTRON SYSTEM (eV)
  ---------------------------------------------------
  free  energy   TOTEN  =       -30.98187564 eV
  energy  without entropy=      -30.98187564  energy(sigma->0) =      -30.98187564
  Edisp (eV):   -0.03172
  in kB      -0.00623    -0.00529    -0.00767    -0.00025    -0.00012    -0.00030
  external pressure =       -0.01 kB  Pullay stress =        0.00 kB
 VOLUME and BASIS-vectors are now :
 -----------------------------------------------------------------------------
  energy-cutoff  :      600.00
  volume of cell :     2776.86
      direct lattice vectors                 reciprocal lattice vectors
    13.853440000  0.000000000 -0.000000000     0.072184237 -0.000000000 -0.000000000
     0.000000000 13.979480000 -0.000000000    -0.000000000  0.071533419 -0.000000000
     0.000000000  0.000000000 14.338530000     0.000000000  0.000000000  0.069742156
  length of vectors
    13.853440000 13.979480000 14.338530000     0.072184237  0.071533419  0.069742156

VASP's OUTCAR for AlCl3 gas, relaxed in r2SCAN+rVV10
  FREE ENERGIE OF THE ION-ELECTRON SYSTEM (eV)
  ---------------------------------------------------
  free  energy   TOTEN  =       -29.8270640310 eV
  energy  without entropy=      -29.8270640310  energy(sigma->0) =      -29.82706403
  in kB       -0.0089004     -0.0074302     -0.0118157      0.0020700     -0.0007676     -0.0006918
  external PRESSURE =      -0.0093821 kB  Pullay stress =       0.0000000 kB
 VOLUME and BASIS-vectors are now :
 -----------------------------------------------------------------------------
  energy-cutoff  :      600.00
  volume of cell :     2776.86
      direct lattice vectors                 reciprocal lattice vectors
    13.853440000  0.000000000  0.000000000     0.072184237 -0.000000000 -0.000000000
     0.000000000 13.979480000 -0.000000000     0.000000000  0.071533419  0.000000000
     0.000000000 -0.000000000 14.338530000     0.000000000  0.000000000  0.069742156
  length of vectors
    13.853440000 13.979480000 14.338530000     0.072184237  0.071533419  0.069742156
